# Local structure and the atoms' vibrations: LiInAgAuI6, polymorph F3

The nominal charges in LiInAgAuI6 are Li +1, In +3, Ag +1, Au +1 and I -1.

Local structure and the atoms' vibrations of polymorph F3: near contacts, from the learned potential's harmonic phonons
Polymorph F3 is an ensemble of orderings, and the values are those of ordering F3-1 (P1, 40 atoms) alone. It stands for 73% of the weight at 300 K, which is its own and that of any other orderings that weren't calculated and are assigned to it. It is periodic, so disorder among the sites isn't included.
| Pair | Contacts in the primitive cell | Mean length (Å) | Static variance (Å²) | Thermal σ² at 20 K (Å²) | At 300 K | Range of lengths (Å) | Range of σ² at 300 K |
| --- | --- | --- | --- | --- | --- | --- | --- |
| Li–Ag | 1 | 3.461 | 0.0000 | 0.0129 | 0.0536 | 3.461 to 3.461 | 0.0536 to 0.0536 |
| Li–I | 16 | 2.749 | 0.0002 | 0.0093 | 0.0181 | 2.729 to 2.776 | 0.0169 to 0.0198 |
| Ag–Ag | 2 | 3.105 | 0.0000 | 0.0067 | 0.0608 | 3.102 to 3.108 | 0.0608 to 0.0609 |
| Ag–I | 16 | 2.871 | 0.0018 | 0.0031 | 0.0150 | 2.806 to 2.945 | 0.0110 to 0.0198 |
| Ag–Au from 3.03 Å | 5 | 3.065 | 0.0006 | 0.0056 | 0.0514 | 3.030 to 3.090 | 0.0368 to 0.0611 |
| Ag–Au from 3.68 Å | 5 | 3.731 | 0.0032 | 0.0067 | 0.0670 | 3.682 to 3.833 | 0.0575 to 0.0734 |
| In–I | 16 | 2.721 | 0.0000 | 0.0016 | 0.0040 | 2.718 to 2.725 | 0.0039 to 0.0040 |
| Au–I | 8 | 2.563 | 0.0000 | 0.0012 | 0.0030 | 2.555 to 2.571 | 0.0029 to 0.0031 |
| Au–Au | 1 | 3.058 | 0.0000 | 0.0039 | 0.0328 | 3.058 to 3.058 | 0.0328 to 0.0328 |

The atoms' vibrations in ordering F3-1, where β is the reduced partition function ratio for a nominal isotope one unit heavier than the element's mean mass
| Element | Kinetic energy at 300 K (meV) | Mean force constant (N/m) | 1000 ln β per mass unit at 300 K | At 600 K |
| --- | --- | --- | --- | --- |
| Li | 44.50 | 32 | 27.88 | 7.14 |
| Ag | 39.22 | 38 | 0.16 | 0.04 |
| In | 40.34 | 144 | 0.52 | 0.13 |
| I | 39.45 | 68 | 0.20 | 0.05 |
| Au | 39.41 | 101 | 0.12 | 0.03 |

Limits and warnings
The motion is harmonic, so the peaks are symmetric. These values have no error bar of their own. In a shaken cell the potential's harmonic forces are 0.99 times r²SCAN+rVV10's, and σ² goes as the inverse square root of that ratio when cold and as its inverse when hot.
In ordering F3-1 40% of the rms force at 300 K isn't harmonic, so its values at that temperature and above are rough.
In ordering F3-32 48% of the rms force at 300 K isn't harmonic, so its values at that temperature and above are rough.
For Ag in ordering F3-32 45% of the rms force isn't harmonic at 100 K, so that element's motion is rough from there.
No separate long-range electric term is added to the phonons, so the splitting of longitudinal from transverse optical modes is missing at Γ and rough near it.
Neutrons are strongly absorbed by natural In, and that absorption is left out.

Wall time and hardware
The phonons, the pair distributions and the neutron spectra together, in the learned potential, for ordering F3-1 (40 atoms in the cell): 22 s on one H100 and 20 CPU cores, both shared with up to five other calculations.
The phonons, the pair distributions and the neutron spectra together, in the learned potential, for ordering F3-32 (40 atoms in the cell): 27 s on one H100 and 20 CPU cores, both shared with up to five other calculations.
